# Phonons of RbAuBr4 in DFT: RbMgAuBr4

Calculated with VASP (r²SCAN+rVV10) and phonopy.

## The displacements

| Run | Atom | Displacement (Å) | Energy above the undisplaced cell (meV) | Restoring force over displacement (eV/Å²) | Electronic steps |
| --- | --- | --- | --- | --- | --- |
| 1 | Br 1 | 0.0000 0.0200 0.0000 | 0.33 | 2.386 | 12 |
| 2 | Br 1 | 0.0146 0.0000 0.0137 | 1.95 | 9.650 | 18 |
| 3 | Br 1 | 0.0167 0.0000 −0.0110 | 0.91 | 4.526 | 12 |
| 4 | Br 25 | 0.0000 0.0200 0.0000 | 1.28 | 6.393 | 21 |
| 5 | Br 25 | 0.0146 0.0000 0.0137 | 0.46 | 2.753 | 12 |
| 6 | Br 25 | 0.0167 0.0000 −0.0110 | 0.72 | 4.179 | 12 |
| 7 | Rb 49 | 0.0000 0.0200 0.0000 | 0.33 | 1.663 | 12 |
| 8 | Rb 49 | 0.0146 0.0000 0.0137 | 0.21 | 1.058 | 11 |
| 9 | Rb 49 | 0.0167 0.0000 −0.0110 | 0.28 | 1.377 | 12 |
| 10 | Au 61 | 0.0000 0.0200 0.0000 | 2.56 | 12.759 | 16 |
| 11 | Au 61 | 0.0146 0.0000 0.0137 | 4.20 | 20.987 | 14 |
| 12 | Au 61 | 0.0167 0.0000 −0.0110 | 2.72 | 13.605 | 14 |
| 13 | Br 1 | 0.0000 −0.0200 0.0000 | 0.61 | 2.331 | 12 |
| 14 | Br 1 | −0.0146 0.0000 −0.0137 | 2.08 | 10.537 | 12 |
| 15 | Br 1 | −0.0167 0.0000 0.0110 | 0.92 | 4.584 | 13 |
| 16 | Br 25 | 0.0000 −0.0200 0.0000 | 1.21 | 6.022 | 11 |
| 17 | Br 25 | −0.0146 0.0000 −0.0137 | 0.64 | 2.738 | 11 |
| 18 | Br 25 | −0.0167 0.0000 0.0110 | 0.91 | 4.109 | 11 |
| 19 | Rb 49 | 0.0000 −0.0200 0.0000 | 0.33 | 1.674 | 11 |
| 20 | Rb 49 | −0.0146 0.0000 −0.0137 | 0.21 | 1.061 | 14 |
| 21 | Rb 49 | −0.0167 0.0000 0.0110 | 0.28 | 1.417 | 12 |
| 22 | Au 61 | 0.0000 −0.0200 0.0000 | 2.55 | 12.766 | 12 |
| 23 | Au 61 | −0.0146 0.0000 −0.0137 | 4.20 | 21.003 | 12 |
| 24 | Au 61 | −0.0167 0.0000 0.0110 | 2.72 | 13.609 | 12 |

## The run that the report quotes

```
DAV:   6    -0.147230988922E+04    0.81541E-04   -0.33783E-03  1576   0.161E-01    0.999E-01
DAV:   7    -0.147230992275E+04   -0.33523E-04   -0.18816E-03  1544   0.956E-02    0.125E+00
DAV:   8    -0.147230990774E+04    0.15010E-04   -0.25321E-04  1536   0.547E-02    0.870E-01
DAV:   9    -0.147230990884E+04   -0.10997E-05   -0.66207E-05   968   0.271E-02    0.715E-01
DAV:  10    -0.147230989973E+04    0.91033E-05   -0.87709E-05  1048   0.229E-02    0.266E-01
DAV:  11    -0.147230989697E+04    0.27631E-05   -0.48622E-05  1152   0.179E-02    0.269E-01
DAV:  12    -0.147230989641E+04    0.56480E-06   -0.13353E-05   656   0.122E-02
   1 F= -.14723099E+04 E0= -.14723099E+04  d E =-.134394E-31
```

```
  FREE ENERGIE OF THE ION-ELECTRON SYSTEM (eV)
  ---------------------------------------------------
  free  energy   TOTEN  =     -1472.30989641 eV

  energy  without entropy=    -1472.30989641  energy(sigma->0) =    -1472.30989641
 POSITION                                       TOTAL-FORCE (eV/Angst)
 -----------------------------------------------------------------------------------
      6.85704      6.13661      5.39194        -0.000596      0.007317      0.000054
      6.85704      0.06107      5.39194        -0.149617      0.004916     -0.078730
     12.45285      6.13661     -3.26753         0.000174      0.007512      0.000285
     12.45285      0.06107     -3.26753         0.001796      0.007346      0.000450
      5.00365      6.13661     -3.28349        -0.000011      0.007454      0.000352
      5.00365      0.06107     -3.28349         0.000580      0.007451      0.000848
     20.14186      9.17439     -0.99840         0.000939      0.006773      0.000637
     20.14186      3.09884     -0.99840         0.000732      0.007554      0.000174
     12.69266      9.17439     -1.01435         0.000046      0.007441     -0.000439
     12.69266      3.09884     -1.01435        -0.000102      0.007397     -0.000512
      5.24346      9.17439     -1.03030        -0.000338      0.007509     -0.000449
      5.24346      3.09884     -1.03030         0.000123      0.007557     -0.001053
     15.49056     12.09003     -5.34409        -0.164843     -0.010180     -0.085746
     15.49056      6.01448     -5.34409        -0.000089     -0.007452     -0.000388
     17.34395     12.09003      3.33134         0.000413     -0.007360      0.000253
     17.34395      6.01448      3.33134         0.000029     -0.007424     -0.000247
      9.89475     12.09003      3.31539         0.001721     -0.007453     -0.000295
      9.89475      6.01448      3.31539         0.000306     -0.007419     -0.000276
      2.20574      9.05226      1.04625         0.000837     -0.007310      0.000828
      2.20574      2.97671      1.04625         0.001121     -0.008031      0.001204
     17.10414      9.05226      1.07816         0.000009     -0.007348     -0.000413
     17.10414      2.97671      1.07816        -0.000321     -0.007322      0.000251
      9.65494      9.05226      1.06220        -0.000077     -0.007404      0.000094
      9.65494      2.97671      1.06220        -0.000042     -0.007494      0.000230
     17.04621     10.30389     -2.80664        -0.011267      0.024523     -0.038978
     17.04621      4.22834     -2.80664         0.006065     -0.000593     -0.000407
      9.59701     10.30389     -2.82259         0.006001     -0.000768      0.000242
      9.59701      4.22834     -2.82259         0.006071     -0.000655      0.000035
     11.45040     10.30389      5.85283         0.006448     -0.000591      0.000136
     11.45040      4.22834      5.85283         0.006112     -0.000579      0.000179
     15.54850      7.26612     -1.45929        -0.006734     -0.002463      0.001245
     15.54850      1.19057     -1.45929        -0.005991     -0.001012     -0.000023
      8.09930      7.26612     -1.47524        -0.006070     -0.000792     -0.000020
      8.09930      1.19057     -1.47524        -0.006157     -0.000493      0.000074
      9.95268      7.26612      7.20019        -0.006191     -0.000464      0.000340
      9.95268      1.19057      7.20019        -0.005507     -0.000043      0.000886
      5.30139      7.92275      2.85450        -0.006320      0.000375     -0.000349
      5.30139      1.84720      2.85450        -0.023272      0.026174     -0.039170
     10.89720      7.92275     -5.80498        -0.006181      0.000650      0.000062
     10.89720      1.84720     -5.80498        -0.005875      0.000739     -0.000086
     12.75059      7.92275      2.87045        -0.006111      0.000664     -0.000159
     12.75059      1.84720      2.87045        -0.006184      0.000649     -0.000144
      6.79910     10.96052      1.50714         0.006281      0.000332      0.000208
      6.79910      4.88498      1.50714         0.005473     -0.001193      0.001455
     12.39492     10.96052     -7.15233         0.006743      0.001250      0.001162
     12.39492      4.88498     -7.15233         0.005896      0.000910      0.000604
     14.24830     10.96052      1.52310         0.006106      0.000824      0.000216
     14.24830      4.88498      1.52310         0.006178      0.000550      0.000249
      8.37589      9.11332      4.35367        -0.001000      0.002994      0.000564
      8.37589      3.03777      4.35367        -0.000324     -0.002892      0.001990
     13.97171      9.11332     -4.30581        -0.000378     -0.002889      0.002009
     13.97171      3.03777     -4.30581        -0.001315      0.002665      0.001218
      6.52251      9.11332     -4.32176        -0.000255      0.000020     -0.000113
      6.52251      3.03777     -4.32176        -0.000202      0.000020     -0.000009
     18.62300      0.00000      0.03988         0.000616      0.000370     -0.003973
     18.62300      6.07555      0.03988         0.000077     -0.000038     -0.000099
     11.17380      0.00000      0.02393        -0.000071     -0.000184      0.000542
     11.17380      6.07555      0.02393         0.000115      0.000309     -0.000002
      3.72460      0.00000      0.00798         0.000441      0.000230     -0.004114
      3.72460      6.07555      0.00798        -0.000056     -0.000074     -0.000114
      4.63668      0.00000      4.33204         0.348243     -0.042445      0.242563
      4.65129      6.07555      4.34569        -0.000082      0.000422      0.000358
     10.24711      0.00000     -4.31379        -0.001025      0.000279     -0.001146
     10.24711      6.07555     -4.31379         0.000019      0.000088      0.000120
     12.10049      0.00000      4.36164        -0.000958     -0.000185     -0.001122
     12.10049      6.07555      4.36164        -0.000382     -0.000245     -0.000056
      0.00000      9.11332      0.00000        -0.000621     -0.000166     -0.000662
      0.00000      3.03777      0.00000        -0.000989     -0.000357     -0.000972
     14.89840      9.11332      0.03190         0.000477     -0.000201     -0.000587
     14.89840      3.03777      0.03190        -0.000635      0.000230     -0.000326
      7.44920      9.11332      0.01595        -0.000536      0.000331     -0.000533
      7.44920      3.03777      0.01595         0.000534     -0.000305     -0.000403
 -----------------------------------------------------------------------------------
    total drift:                                0.001148     -0.000038      0.000238
```

## Frequencies at the wave vectors that the supercell holds, in THz

(0.000, −0.333, 0.333): 0.52 0.71 0.74 0.93 1.04 1.08 1.18 1.24 1.43 1.54 1.60 1.77 1.87 1.92 1.96 1.96 2.28 2.33 2.40 2.50 2.97 2.98 3.29 3.40 3.48 3.55 3.59 3.66 5.51 5.53 6.05 6.11 7.10 7.11 7.43 7.53

(0.500, −0.333, 0.333): 0.72 0.72 0.83 0.83 1.10 1.10 1.22 1.22 1.36 1.36 1.63 1.63 1.78 1.78 2.03 2.03 2.33 2.33 2.45 2.45 3.02 3.02 3.34 3.34 3.45 3.45 3.64 3.64 5.52 5.52 6.09 6.09 7.11 7.11 7.45 7.45

(0.500, 0.000, 0.000): 0.76 0.76 0.79 0.79 1.05 1.05 1.29 1.29 1.35 1.35 1.49 1.49 1.87 1.87 2.05 2.05 2.33 2.33 2.43 2.43 3.05 3.05 3.32 3.32 3.52 3.52 3.57 3.57 5.54 5.54 6.13 6.13 7.13 7.13 7.37 7.37

Further known sources of error: the electrons' incomplete convergence; the phonons' missing dipole–dipole term.
